# A search for the whole electrode reaction for S14: VBSO3

Its self-consistent runs, the preliminary ones and those for corrections included. Energies and band edges depend on the cutoff and k-points, and different programs and functionals share no zero
| Program | Functional | Cutoff (eV) | Cell | Å³/atom | k-points | Energy (eV) | Pressure (GPa) | Largest force (eV/Å) |
| --- | --- | --- | --- | --- | --- | --- | --- | --- |
| VASP | r2scan+rvv10 (spin) | 500 | V2B2O6 | 8.970 | 13 | −107.73004 |  | 0.0311 |
| VASP | r2scan+rvv10 (spin) | 600 | V2B2O6 | 8.882 | 13 | −107.76319 | −0.090 | 0.0002 |
| VASP | r2scan+rvv10 (spin) | 600 | V2B2O6 | 8.882 | 38 | −107.76356 | −0.096 | 0.0008 |
| VASP | r2scan+rvv10 | 500 | V2B2O6 | 8.882 | 17 | −104.93064 |  | 0.3429 |
| VASP | r2scan+rvv10 (spin) | 500 | V2B2O6 | 8.882 | 17 | −107.73449 |  | 0.0052 |
| VASP | r2scan+rvv10 (spin) | 500 | V2B2O6 | 8.882 | 17 | −107.66723 |  | 0.0211 |
| VASP | r2scan+rvv10 (spin) | 500 | V4B4O12 | 8.882 | 26 | −215.42836 |  | 0.0523 |
| VASP | r2scan+rvv10 (spin) | 500 | V2B2O6 | 8.882 | 20 | −107.73541 |  | 0.0054 |
| VASP | r2scan+rvv10 (spin) | 500 | V4B4O12 | 8.882 | 10 | −215.40261 |  | 0.0531 |
| VASP | r2scan+rvv10 (spin) | 500 | V4B4O12 | 8.882 | 26 | −215.39141 |  | 0.0513 |
| VASP | r2scan+rvv10 (spin) | 600 | V2B2O6 | 8.882 | 32 | −107.76370 | −0.097 | 0.0008 |
| VASP | r2scan+rvv10 (spin) | 500 | V2B2 | 8.997 | 33 | −49.94675 |  | 0.0286 |
| VASP | r2scan+rvv10 | 600 | V2B2 | 8.932 | 42 | −49.98798 | 0.052 | 0.0081 |
| VASP | r2scan+rvv10 (spin) | 500 | V2B2 | 8.932 | 132 | −49.94836 |  | 0.0672 |
| VASP | r2scan+rvv10 | 500 | V2B2 | 8.932 | 132 | −49.94836 |  | 0.0670 |
| VASP | r2scan+rvv10 (spin) | 500 | V4B4 | 8.932 | 190 | −99.90466 |  | 0.0506 |
| VASP | r2scan+rvv10 | 500 | V2B2 | 8.932 | 136 | −49.95177 |  | 0.0511 |
| VASP | r2scan+rvv10 | 600 | V2B2 | 8.932 | 496 | −49.98278 | 0.062 | 0.0509 |
| VASP | r2scan+rvv10 (spin) | 500 | Li2O1 | 7.961 | 16 | −19.90133 |  | 0.0000 |
| VASP | r2scan+rvv10 | 600 | Li2O1 | 7.968 | 10 | −19.90801 | 0.002 | 0.0000 |
| VASP | r2scan+rvv10 | 600 | Li2O1 | 7.968 | 35 | −19.90823 | 0.003 | 0.0000 |
| VASP | r2scan+rvv10 (spin) | 500 | Li2S1 | 15.193 | 10 | −20.48585 |  | 0.0000 |
| VASP | r2scan+rvv10 | 600 | Li2S1 | 15.218 | 8 | −20.48852 | 0.004 | 0.0000 |
| VASP | r2scan+rvv10 | 600 | Li2S1 | 15.218 | 22 | −20.49586 | −0.152 | 0.0000 |

Further known sources of error: the choice of spin order or orbital filling.
